# A pull to the peak of the stress for F1-1: AlCrGaAgBr8O

Its self-consistent runs, the preliminary ones and those for corrections included. Energies and band edges depend on the cutoff and k-points, and different programs and functionals share no zero. A gap that is reported also takes in k-points off these meshes
| Program | Functional | Cutoff (eV) | Cell | Å³/atom | k-points | Energy (eV) | Band edges on its mesh (eV) | Pressure (GPa) | Largest force (eV/Å) |
| --- | --- | --- | --- | --- | --- | --- | --- | --- | --- |
| Our DFT code | r2scan+rvv10 (spin) | 500 | Ag2Ga2Al2Cr2O2Br16 | 29.402 | 10 | −76451.43967 | 2.2044 4.0444 | −0.069 | 0.0593 |
| Our DFT code | r2scan+rvv10 (spin) | 500 | Ag2Ga2Al2Cr2O2Br16 | 29.314 | 10 | −76451.44155 | 2.2410 4.0763 | −0.000 | 0.0013 |
| Our DFT code | r2scan+rvv10 (spin) | 500 | Ag2Ga2Al2Cr2O2Br16 | 29.314 | 31 | −76451.44184 | 2.2410 4.0843 | −0.001 | 0.0013 |
| Our DFT code | r2scan+rvv10 (spin) | 500 | Ag2Ga2Al2Cr2O2Br16 | 29.441 | 13 | −76451.43834 | 2.1975 4.0356 | −0.065 | 0.0010 |
| Our DFT code | r2scan+rvv10 (spin) | 500 | Ag2Ga2Al2Cr2O2Br16 | 29.737 | 13 | −76451.43370 | 2.1011 3.9346 | −0.165 | 0.0024 |
| Our DFT code | r2scan+rvv10 (spin) | 500 | Ag2Ga2Al2Cr2O2Br16 | 29.737 | 13 | −76451.43334 | 2.1003 3.9306 | −0.162 | 0.0015 |
| Our DFT code | r2scan+rvv10 (spin) | 500 | Ag2Ga2Al2Cr2O2Br16 | 29.440 | 13 | −76451.43681 | 2.1998 4.0433 | −0.061 | 0.0019 |
| Our DFT code | r2scan+rvv10 (spin) | 500 | Ag2Ga2Al2Cr2O2Br16 | 29.440 | 13 | −76451.43266 | 2.2051 4.0332 | −0.068 | 0.0022 |
| Our DFT code | r2scan+rvv10 (spin) | 500 | Ag2Ga2Al2Cr2O2Br16 | 29.440 | 13 | −76451.43583 | 2.2001 4.0417 | −0.067 | 0.0008 |
| Our DFT code | r2scan+rvv10 (spin) | 500 | Ag2Ga2Al2Cr2O2Br16 | 29.390 | 13 | −76451.43851 | 2.2153 4.0546 | −0.047 | 0.0016 |
| Our DFT code | r2scan+rvv10 (spin) | 500 | Ag2Ga2Al2Cr2O2Br16 | 29.597 | 13 | −76451.38974 | 2.1690 4.0029 | −0.180 | 0.0022 |
| Our DFT code | r2scan+rvv10 (spin) | 500 | Ag2Ga2Al2Cr2O2Br16 | 29.612 | 13 | −76451.38995 | 2.1637 3.9967 | −0.184 | 0.0024 |
| Our DFT code | r2scan+rvv10 (spin) | 500 | Ag2Ga2Al2Cr2O2Br16 | 29.619 | 13 | −76451.38999 | 2.1616 3.9935 | −0.185 | 0.0010 |
| Our DFT code | r2scan+rvv10 (spin) | 500 | Ag2Ga2Al2Cr2O2Br16 | 29.875 | 13 | −76451.24747 | 2.1071 3.9160 | −0.337 | 0.0006 |
| Our DFT code | r2scan+rvv10 (spin) | 500 | Ag2Ga2Al2Cr2O2Br16 | 29.867 | 13 | −76451.25057 | 2.1217 3.9175 | −0.323 | 0.0019 |
| Our DFT code | r2scan+rvv10 (spin) | 500 | Ag2Ga2Al2Cr2O2Br16 | 29.838 | 13 | −76451.25127 | 2.1427 3.9251 | −0.294 | 0.0008 |
| Our DFT code | r2scan+rvv10 (spin) | 500 | Ag2Ga2Al2Cr2O2Br16 | 29.857 | 13 | −76451.25137 | 2.1331 3.9197 | −0.308 | 0.0026 |
| Our DFT code | r2scan+rvv10 (spin) | 500 | Ag2Ga2Al2Cr2O2Br16 | 30.015 | 13 | −76451.08783 | 2.1980 3.8934 | −0.322 | 0.0019 |
| Our DFT code | r2scan+rvv10 (spin) | 500 | Ag2Ga2Al2Cr2O2Br16 | 30.005 | 13 | −76451.08997 | 2.2142 3.8957 | −0.282 | 0.0014 |
| Our DFT code | r2scan+rvv10 (spin) | 500 | Ag2Ga2Al2Cr2O2Br16 | 30.039 | 13 | −76451.09048 | 2.2015 3.8863 | −0.295 | 0.0010 |
| Our DFT code | r2scan+rvv10 (spin) | 500 | Ag2Ga2Al2Cr2O2Br16 | 30.066 | 13 | −76451.09074 | 2.1927 3.8798 | −0.299 | 0.0010 |
| Our DFT code | r2scan+rvv10 (spin) | 500 | Ag2Ga2Al2Cr2O2Br16 | 29.748 | 13 | −76451.32864 | 2.1395 3.9495 | −0.254 | 0.0018 |
| Our DFT code | r2scan+rvv10 (spin) | 500 | Ag2Ga2Al2Cr2O2Br16 | 29.751 | 13 | −76451.32875 | 2.1369 3.9498 | −0.260 | 0.0018 |
| Our DFT code | r2scan+rvv10 (spin) | 500 | Ag2Ga2Al2Cr2O2Br16 | 29.972 | 13 | −76451.16872 | 2.1525 3.8957 | −0.329 | 0.0016 |
| Our DFT code | r2scan+rvv10 (spin) | 500 | Ag2Ga2Al2Cr2O2Br16 | 29.918 | 13 | −76451.16908 | 2.1764 3.9130 | −0.310 | 0.0016 |
| Our DFT code | r2scan+rvv10 (spin) | 500 | Ag2Ga2Al2Cr2O2Br16 | 29.901 | 13 | −76451.16909 | 2.1824 3.9184 | −0.304 | 0.0012 |
| Our DFT code | r2scan+rvv10 (spin) | 500 | Ag2Ga2Al2Cr2O2Br16 | 29.986 | 13 | −76451.12928 | 2.1905 3.8989 | −0.308 | 0.0015 |
| Our DFT code | r2scan+rvv10 (spin) | 500 | Ag2Ga2Al2Cr2O2Br16 | 29.967 | 13 | −76451.12934 | 2.1985 3.9048 | −0.301 | 0.0008 |
